# Local structure and the atoms' vibrations: NaB4SbF16, polymorph S18

The nominal charges in NaB4SbF16 are Na +1, B +3, Sb +3 and F -1.

Local structure and the atoms' vibrations of polymorph S18: near contacts, from the learned potential's harmonic phonons
| Pair | Contacts in the primitive cell | Mean length (Å) | Static variance (Å²) | Thermal σ² at 20 K (Å²) | At 300 K | Range of lengths (Å) | Range of σ² at 300 K |
| --- | --- | --- | --- | --- | --- | --- | --- |
| B–F | 16 | 1.406 | 0.0059 | 0.0027 | 0.0032 | 1.345 to 1.595 | 0.0021 to 0.0081 |
| Na–F from 2.22 Å | 7 | 2.368 | 0.0099 | 0.0079 | 0.0279 | 2.224 to 2.554 | 0.0116 to 0.0600 |
| Na–F from 2.80 Å | 1 | 2.799 | 0.0000 | 0.0163 | 0.1128 | 2.799 to 2.799 | 0.1128 to 0.1128 |
| Sb–F | 3 | 2.016 | 0.0106 | 0.0024 | 0.0042 | 1.873 to 2.111 | 0.0017 to 0.0059 |

The atoms' vibrations in S18, where β is the reduced partition function ratio for a nominal isotope one unit heavier than the element's mean mass
| Element | Kinetic energy at 300 K (meV) | Mean force constant (N/m) | 1000 ln β per mass unit at 300 K | At 600 K |
| --- | --- | --- | --- | --- |
| B | 89.97 | 621 | 167.67 | 52.92 |
| F | 51.69 | 236 | 24.98 | 7.13 |
| Na | 41.03 | 42 | 3.62 | 0.93 |
| Sb | 41.64 | 307 | 0.90 | 0.24 |

Limits and warnings
The motion is harmonic, so the peaks are symmetric. These values have no error bar of their own.
With the force constants interpolated between the supercell's own wave vectors, S18 has imaginary modes down to 0.29i THz, which are left out of any sum that meets them. At q = (1/18, −1/6, 1/18) in the conventional cell's reciprocal axes, interpolation gives 0.29i THz, and a supercell that holds that wave vector gives 0.50 THz. So that mode is an artefact of the interpolation.
In S18 56% of the rms force at 300 K isn't harmonic, so its values at that temperature and above are rough.
For Na in S18 43% of the rms force isn't harmonic at 100 K, so that element's motion is rough from there.
No separate long-range electric term is added to the phonons, so the splitting of longitudinal from transverse optical modes is missing at Γ and rough near it.
Neutrons are strongly absorbed by natural B, and that absorption is left out.

Wall time and hardware
The phonons, the pair distributions and the neutron spectra together, in the learned potential, for S18 (22 atoms in the cell): 38 s on one H100 and 20 CPU cores, both shared with up to five other calculations.
